# A search for the first reaction for F1-1: Cs3K4Hg9Au2Cl27

Its self-consistent runs, the preliminary ones and those for corrections included. Energies and band edges depend on the cutoff and k-points, and different programs and functionals share no zero
| Program | Functional | Cutoff (eV) | Cell | Å³/atom | k-points | Energy (eV) | Pressure (GPa) | Largest force (eV/Å) |
| --- | --- | --- | --- | --- | --- | --- | --- | --- |
| VASP | r2scan+rvv10 (spin) | 500 | Cs2Au2Cl6 | 30.196 | 5 | −198.73638 |  | 0.2678 |
| VASP | r2scan+rvv10 | 600 | Cs2Au2Cl6 | 29.588 | 5 | −198.77891 | 0.004 | 0.0011 |
| VASP | r2scan+rvv10 | 600 | Cs2Au2Cl6 | 29.588 | 13 | −198.85734 | −0.043 | 0.1184 |
| VASP | r2scan+rvv10 | 600 | Cs2Au2Cl6 | 29.588 | 12 | −198.86231 | −0.046 | 0.1346 |
| VASP | r2scan+rvv10 (spin) | 500 | Cs9Hg9Cl27 | 33.381 | 3 | −895.74312 |  | 0.1173 |
| VASP | r2scan+rvv10 | 600 | Cs9Hg9Cl27 | 30.975 | 2 | −896.28238 | 0.043 | 0.0135 |
| VASP | r2scan+rvv10 | 600 | Cs9Hg9Cl27 | 30.975 | 6 | −896.29569 | 0.070 | 0.0196 |
| VASP | r2scan+rvv10 (spin) | 500 | Cs1Hg5Cl11 | 29.889 | 6 | −350.19690 |  | 0.0297 |
| VASP | r2scan+rvv10 | 600 | Cs1Hg5Cl11 | 27.801 | 6 | −350.36322 | 0.005 | 0.0137 |
| VASP | r2scan+rvv10 | 600 | Cs1Hg5Cl11 | 27.801 | 16 | −350.36467 | 0.059 | 0.0124 |
| VASP | r2scan+rvv10 (spin) | 500 | K4Hg4Cl12 | 27.496 | 6 | −324.95660 |  | 0.0364 |
| VASP | r2scan+rvv10 | 600 | K4Hg4Cl12 | 26.038 | 4 | −325.11151 | 0.029 | 0.0058 |
| VASP | r2scan+rvv10 | 600 | K4Hg4Cl12 | 26.038 | 16 | −325.11242 | 0.098 | 0.0093 |
| VASP | r2scan+rvv10 (spin) | 500 | Hg2Cl2 | 28.271 | 12 | −111.72820 |  | 0.0287 |
| VASP | r2scan+rvv10 | 600 | Hg2Cl2 | 26.911 | 8 | −111.76092 | −0.021 | 0.0008 |
| VASP | r2scan+rvv10 | 600 | Hg2Cl2 | 26.911 | 27 | −111.76523 | 0.081 | 0.0091 |
| VASP | r2scan+rvv10 (spin) | 500 | Cs2Hg4Cl10 | 31.487 | 6 | −324.31768 |  | 0.0705 |
| VASP | r2scan+rvv10 | 600 | Cs2Hg4Cl10 | 29.067 | 4 | −324.54464 | 0.032 | 0.0276 |
| VASP | r2scan+rvv10 | 600 | Cs2Hg4Cl10 | 29.037 | 5 | −324.55696 | 0.005 | 0.0087 |
| VASP | r2scan+rvv10 | 600 | Cs2Hg4Cl10 | 29.037 | 18 | −324.56315 | 0.065 | 0.0083 |
| VASP | r2scan+rvv10 (spin) | 500 | K2H2Cl4 | 23.526 | 6 | −57.93712 |  | 0.0253 |
| VASP | r2scan+rvv10 | 600 | K2H2Cl4 | 22.518 | 5 | −57.96690 | 0.033 | 0.0025 |
| VASP | r2scan+rvv10 | 600 | K2H2Cl4 | 22.518 | 18 | −57.96789 | 0.081 | 0.0032 |
| VASP | r2scan+rvv10 (spin) | 500 | K1Hg5Cl11 | 28.504 | 6 | −331.78528 |  | 0.0583 |
| VASP | r2scan+rvv10 | 600 | K1Hg5Cl11 | 26.726 | 6 | −331.93546 | 0.022 | 0.0054 |
| VASP | r2scan+rvv10 | 600 | K1Hg5Cl11 | 26.726 | 16 | −331.93671 | 0.098 | 0.0066 |
| VASP | r2scan+rvv10 (spin) | 500 | Cs8Hg8Cl24 | 31.746 | 3 | −796.31827 |  | 0.0515 |
| VASP | r2scan+rvv10 | 600 | Cs8Hg8Cl24 | 30.222 | 2 | −796.56163 | 0.022 | 0.0139 |
| VASP | r2scan+rvv10 | 600 | Cs8Hg8Cl24 | 30.105 | 4 | −796.63357 | 0.007 | 0.0174 |
| VASP | r2scan+rvv10 | 600 | Cs8Hg8Cl24 | 30.105 | 16 | −796.58532 | 0.096 | 0.0249 |
| VASP | r2scan+rvv10 | 600 | Cs8Hg8Cl24 | 30.105 | 10 | −796.58536 | 0.092 | 0.0246 |
| VASP | r2scan+rvv10 (spin) | 500 | K2H6Cl8 | 21.282 | 6 | −99.54546 |  | 0.0912 |
| VASP | r2scan+rvv10 | 600 | K2H6Cl8 | 20.332 | 6 | −99.61242 | 0.025 | 0.0089 |
| VASP | r2scan+rvv10 | 600 | K2H6Cl8 | 20.332 | 14 | −99.61243 | 0.065 | 0.0089 |
